# More states and competing phases in DFT: AcV9Sn2

DFT here is VASP in r²SCAN+rVV10.

Ac5Sn4, as DFT relaxed it:
Pnma; a 8.848, b 16.924, c 8.908, α 90.0, β 90.0, γ 90.0
Ac 8d 0.036 0.102 0.178
Ac 8d 0.113 0.615 0.340
Ac 4c 0.721 0.250 0.997
Sn 8d 0.226 0.455 0.528
Sn 4c 0.837 0.250 0.363
Sn 4c 0.092 0.250 0.887
Ac has 14 or 15 neighbours at 3.34–4.80 Å (uncounted ones from 4.30); Sn has 7 or 9 neighbours at 3.11–3.67 Å.

The relaxation of Ac5Sn4 on the coarser k-mesh, printed by the script:
step    energy/eV  volume/Å³  force/(eV/Å)  pressure/GPa  cycles
   1  -1786.71231   1338.278        0.2965        -0.244      13
   2  -1786.66157   1311.691        0.3014         0.717      11
   3  -1786.83086   1333.651        0.0513         0.039      14
   4  -1786.83562   1334.032        0.0056         0.008      12

VASP's OSZICAR for Ac5Sn4, on the final 4×4×2 k-mesh:
       N       E                     dE             d eps       ncg     rms          rms(c)
DAV:   1    -0.178755470481E+04   -0.17876E+04   -0.25189E+01 17232   0.320E+01    0.491E+00
DAV:   2    -0.178692627861E+04    0.62843E+00   -0.53772E+00 17664   0.143E+01    0.281E+00
DAV:   3    -0.178686101337E+04    0.65265E-01   -0.18884E+00 18208   0.659E+00    0.165E+00
DAV:   4    -0.178688377453E+04   -0.22761E-01   -0.23957E-01 17336   0.632E+00    0.974E-01
DAV:   5    -0.178688721173E+04   -0.34372E-02   -0.11571E-01 17952   0.268E+00    0.221E-01
DAV:   6    -0.178688802045E+04   -0.80872E-03   -0.19626E-02 18160   0.127E+00    0.140E-01
DAV:   7    -0.178688825265E+04   -0.23219E-03   -0.45537E-03 18048   0.388E-01    0.834E-02
DAV:   8    -0.178688828423E+04   -0.31584E-04   -0.11277E-03 17224   0.152E-01    0.441E-02
DAV:   9    -0.178688824135E+04    0.42886E-04   -0.15393E-04 11224   0.723E-02    0.153E-02
DAV:  10    -0.178688821036E+04    0.30984E-04   -0.60468E-05  9248   0.750E-02    0.631E-03
DAV:  11    -0.178688821363E+04   -0.32701E-05   -0.29213E-05  7512   0.470E-02
   1 F= -.17868882E+04 E0= -.17868308E+04  d E =-.114844E+00

Ac5Sn3, as DFT relaxed it:
P63/mcm; a 9.818, b 9.818, c 7.394, α 90.0, β 90.0, γ 120.0
Ac 4d 0.333 0.667 0.500
Ac 6g 0.755 0.000 0.250
Sn 6g 0.393 0.000 0.250
Ac has 14 or 15 neighbours at 3.38–4.41 Å; Sn has 9 neighbours at 3.38–3.97 Å.

The relaxation of Ac5Sn3 on the coarser k-mesh, printed by the script:
step   energy/eV  volume/Å³  force/(eV/Å)  pressure/GPa  cycles
   1  -841.12614    611.534        0.2769         0.381      11
   2  -841.11465     623.84         0.295        -0.488      12
   3  -841.18785    616.024         0.097         0.096      12
   4   -841.2084    617.675        0.0426         -0.04      11
   5  -841.21048    617.265         0.006        -0.003      11

VASP's OSZICAR for Ac5Sn3, on the final 5×4×4 k-mesh:
       N       E                     dE             d eps       ncg     rms          rms(c)
DAV:   1    -0.841315473869E+03   -0.84132E+03   -0.73356E+00  5224   0.203E+01    0.213E+00
DAV:   2    -0.841259845037E+03    0.55629E-01   -0.11916E+00  5504   0.112E+01    0.134E+00
DAV:   3    -0.841249576008E+03    0.10269E-01   -0.46191E-01  5760   0.450E+00    0.724E-01
DAV:   4    -0.841257155004E+03   -0.75790E-02   -0.66066E-02  5416   0.358E+00    0.429E-01
DAV:   5    -0.841257736428E+03   -0.58142E-03   -0.26635E-02  5736   0.110E+00    0.106E-01
DAV:   6    -0.841258134971E+03   -0.39854E-03   -0.41532E-03  5760   0.489E-01    0.542E-02
DAV:   7    -0.841258187323E+03   -0.52352E-04   -0.92793E-04  5760   0.211E-01    0.270E-02
DAV:   8    -0.841258172443E+03    0.14880E-04   -0.25728E-04  5760   0.786E-02    0.121E-02
DAV:   9    -0.841258159860E+03    0.12584E-04   -0.36470E-05  3384   0.548E-02    0.767E-03
DAV:  10    -0.841258156031E+03    0.38285E-05   -0.10074E-05  2616   0.407E-02
   1 F= -.84125816E+03 E0= -.84122638E+03  d E =-.635590E-01

Ac4Sn3, as DFT relaxed it:
I-43d; a 10.179, b 10.179, c 10.179, α 90.0, β 90.0, γ 90.0
Ac 16c 0.432 0.068 0.932
Sn 12a 0.125 0.000 0.750
Ac has 11 neighbours at 3.36–4.41 Å; Sn has 8 neighbours at 3.36–3.69 Å.

The relaxation of Ac4Sn3 on the coarser k-mesh, printed by the script:
step   energy/eV  volume/Å³  force/(eV/Å)  pressure/GPa  cycles
   1  -704.64643    526.478         0.172        -0.217      10
   2  -704.61734    537.078        0.1767        -1.149      12
   3  -704.68201    527.281         0.012          0.01      11

VASP's OSZICAR for Ac4Sn3, on the final 5×5×5 k-mesh:
       N       E                     dE             d eps       ncg     rms          rms(c)
DAV:   1    -0.704760002566E+03   -0.70476E+03   -0.63001E+00  3904   0.188E+01    0.201E+00
DAV:   2    -0.704700844328E+03    0.59158E-01   -0.93024E-01  4232   0.109E+01    0.130E+00
DAV:   3    -0.704691307286E+03    0.95370E-02   -0.45478E-01  4288   0.418E+00    0.605E-01
DAV:   4    -0.704695728802E+03   -0.44215E-02   -0.70715E-02  3856   0.381E+00    0.386E-01
DAV:   5    -0.704697562295E+03   -0.18335E-02   -0.20275E-02  4320   0.109E+00    0.928E-02
DAV:   6    -0.704697908148E+03   -0.34585E-03   -0.33193E-03  4320   0.353E-01    0.414E-02
DAV:   7    -0.704697961773E+03   -0.53625E-04   -0.76886E-04  4320   0.222E-01    0.239E-02
DAV:   8    -0.704697946536E+03    0.15237E-04   -0.21252E-04  4104   0.107E-01    0.140E-02
DAV:   9    -0.704697935114E+03    0.11422E-04   -0.51671E-05  3160   0.438E-02    0.708E-03
DAV:  10    -0.704697932267E+03    0.28475E-05   -0.10669E-05  2024   0.461E-02
   1 F= -.70469793E+03 E0= -.70469568E+03  d E =-.451203E-02

Ac3Sn4, as DFT relaxed it:
Cmcm; a 4.726, b 12.253, c 16.365, α 90.0, β 90.0, γ 90.0
Ac 8f 0.000 0.325 0.403
Ac 4c 0.000 0.040 0.250
Sn 4a 0.000 0.000 0.500
Sn 8f 0.500 0.113 0.392
Sn 4c 0.500 0.266 0.250
Ac has 15 neighbours at 3.36–4.73 Å (uncounted ones from 4.12); Sn has 7 to 10 neighbours at 2.99–4.12 Å (uncounted ones from 3.25).

The relaxation of Ac3Sn4 on the coarser k-mesh, printed by the script:
step   energy/eV  volume/Å³  force/(eV/Å)  pressure/GPa  cycles
   1  -615.99944    478.735        0.1875        -0.262      11
   2  -616.01307    469.223        0.1693         0.788      11
   3  -616.09139    472.632        0.0335          0.12      14
   4   -616.0954    473.776        0.0168         0.016      12
   5  -616.09704    473.896        0.0038        -0.037      13

VASP's OSZICAR for Ac3Sn4, on the final 8×6×2 k-mesh:
       N       E                     dE             d eps       ncg     rms          rms(c)
DAV:   1    -0.616064806214E+03   -0.61606E+03   -0.62089E+00 17368   0.237E+01    0.219E+00
DAV:   2    -0.616073662369E+03   -0.88562E-02   -0.75672E-01 20440   0.137E+01    0.147E+00
DAV:   3    -0.616075617471E+03   -0.19551E-02   -0.33640E-01 19376   0.542E+00    0.586E-01
DAV:   4    -0.616081967013E+03   -0.63495E-02   -0.47642E-02 20608   0.326E+00    0.393E-01
DAV:   5    -0.616085042487E+03   -0.30755E-02   -0.18911E-02 20520   0.145E+00    0.115E-01
DAV:   6    -0.616085328138E+03   -0.28565E-03   -0.33031E-03 20736   0.501E-01    0.467E-02
DAV:   7    -0.616085369240E+03   -0.41102E-04   -0.78729E-04 20736   0.190E-01    0.395E-02
DAV:   8    -0.616085290365E+03    0.78875E-04   -0.20776E-04 17848   0.181E-01    0.121E-02
DAV:   9    -0.616085296944E+03   -0.65788E-05   -0.60928E-05 13232   0.809E-02    0.698E-03
DAV:  10    -0.616085285738E+03    0.11206E-04   -0.18318E-05 10632   0.467E-02    0.340E-03
DAV:  11    -0.616085282889E+03    0.28490E-05   -0.39944E-06  8168   0.466E-02
   1 F= -.61608528E+03 E0= -.61607304E+03  d E =-.244908E-01

Further known sources of error: the mesh of k-points or wave vectors.
